# Thermal conductivity of the lattice: Zr2Si3Se9O, polymorph S4

The nominal charges in Zr2Si3Se9O are Zr +4, Si +4, Se -2 and O -2.

Thermal conductivity of the lattice of polymorph S4, from three-phonon and isotope scattering in the learned potential (phono3py, relaxation times, with the terms between branches)
| T (K) | Mean over directions (W/(m K)) | Share from coherence between branches |
| --- | --- | --- |
| 100 | 9.68 | 1% |
| 200 | 5.00 | 3% |
| 300 | 3.50 | 5% |
| 600 | 1.95 | 10% |
| 900 | 1.40 | 15% |

At 300 K, in W/(m K)
| Mean | Error bar | Along a | Along b | Along c | Mean with 30 nm grains |
| --- | --- | --- | --- | --- | --- |
| 3.5 | ±0.7 | 0.231 | 10.0 | 0.236 | 2.02 |

Sources of the error bar of S4, added in quadrature
| Source | Arithmetic | Change (W/(m K)) |
| --- | --- | --- |
| Mesh, carried on to an endless one | (3.505 − 3.352)/(∛(168/72) − 1) | 0.469 |
| Range of the constants | 3.840 − 3.352 | 0.488 |

Diffusivity κ/C and effusivity √(κC) of S4, from the mean conductivity and the harmonic heat capacity
| T (K) | κ (W/(m K)) | C (MJ/(m³ K)) | Diffusivity (mm²/s) | Effusivity (W √s/(m² K)) |
| --- | --- | --- | --- | --- |
| 100 | 9.68 | 0.881 | 11.0 | 2920 |
| 300 | 3.50 | 1.41 | 2.48 | 2220 |
| 600 | 1.95 | 1.54 | 1.26 | 1730 |

The modes of S4 at 300 K, with medians weighted by the heat carried as particles
| Median frequency (THz) | Speed (km/s) | Lifetime (ps) | Mean free path (nm) |
| --- | --- | --- | --- |
| 1.6 | 2.02 | 10 | 23 |

Anharmonicity of S4
| T (K) | Width ÷ frequency, capped at 100%, mean by heat capacity | Heat capacity in overdamped modes | Anharmonic share of the rms force |
| --- | --- | --- | --- |
| 100 | 0.4% | 0.0% | 18% |
| 300 | 1.3% | 0.0% | 21% |
| 600 | 2.6% | 0.0% | 31% |

Limits and warnings
The bar is the mean's alone, and covers the mesh and the range of the third-order constants, but those constants weren't tested against DFT for S4. It doesn't cover the harmonic supercell's size, four-phonon scattering, the shift of frequencies with temperature or defects, which may matter more.
The formula for the coherence counts beating within one layer, chain or molecular unit as flow, even where no force joins that unit to the next. So it can overstate the conductivity across weak bonds, and with it the mean, which the bar doesn't cover.
No separate long-range electric term is added to the phonons, so the splitting of longitudinal from transverse optical modes is missing at Γ and rough near it.
The values are for a perfect crystal, and assume that the phase survives at each temperature.

Wall time and hardware
The test of anharmonicity, the third-order constants and phono3py's three runs, in the learned potential, for S4 (30 atoms in the cell): 399 s on one H100 and 20 CPU cores, both shared with up to five other calculations.




Further known sources of error: the mesh of k-points or wave vectors.